# Phonons of Cu3Cl4 in DFT: Al3Co2Cu9B2P2Cl36

Calculated with VASP (r²SCAN+rVV10) and phonopy.

## The displacements

| Run | Atom | Displacement (Å) | Energy above the undisplaced cell (meV) | Restoring force over displacement (eV/Å²) | Electronic steps |
| --- | --- | --- | --- | --- | --- |
| 1 | Cl 1 | 0.0000 −0.0200 0.0000 | 1.15 | 5.478 | 27 |
| 2 | Cl 1 | 0.0081 −0.0081 −0.0164 | 1.29 | 5.757 | 27 |
| 3 | Cu 33 | 0.0081 −0.0081 −0.0164 | 0.94 | 4.645 | 26 |
| 4 | Cu 41 | 0.0081 −0.0081 −0.0164 | 0.99 | 4.646 | 26 |
| 5 | Cl 1 | 0.0000 0.0200 0.0000 | 1.18 | 5.515 | 27 |
| 6 | Cl 1 | −0.0081 0.0081 0.0164 | 1.22 | 6.151 | 26 |
| 7 | Cu 33 | −0.0081 0.0081 0.0164 | 0.90 | 4.282 | 26 |
| 8 | Cu 41 | −0.0081 0.0081 0.0164 | 0.96 | 4.275 | 27 |

## The run that the report quotes

```
DAV:  21    -0.477016957757E+03   -0.13388E-03   -0.42267E-04 22488   0.138E-01    0.120E-01
DAV:  22    -0.477017043473E+03   -0.85716E-04   -0.18657E-04 21796   0.107E-01    0.757E-02
DAV:  23    -0.477017081704E+03   -0.38231E-04   -0.90140E-05 21476   0.616E-02    0.445E-02
DAV:  24    -0.477017103024E+03   -0.21320E-04   -0.54136E-05 21400   0.521E-02    0.302E-02
DAV:  25    -0.477017113797E+03   -0.10772E-04   -0.35796E-05 20076   0.387E-02    0.191E-02
DAV:  26    -0.477017116392E+03   -0.25948E-05   -0.16087E-05 16056   0.218E-02    0.152E-02
DAV:  27    -0.477017116085E+03    0.30675E-06   -0.35518E-06 11004   0.114E-02
   1 F= -.47701712E+03 E0= -.47690455E+03  d E =-.225133E+00  mag=     7.4775
```

```
  FREE ENERGIE OF THE ION-ELECTRON SYSTEM (eV)
  ---------------------------------------------------
  free  energy   TOTEN  =      -477.01711608 eV

  energy  without entropy=     -476.79198263  energy(sigma->0) =     -476.90454936
 POSITION                                       TOTAL-FORCE (eV/Angst)
 -----------------------------------------------------------------------------------
      1.27228     -3.91645     -3.96022         0.023149     -0.110641      0.029507
      1.27228     -9.14517     -3.96022        -0.000336      0.000637      0.004643
     -3.93645     -3.93645     -3.96022        -0.000443     -0.000368      0.004536
     -3.93645     -9.14517     -3.96022        -0.000026      0.000077      0.004326
      3.87664     -6.54081     -9.19954        -0.000372     -0.000495      0.004044
      3.87664    -11.74953     -9.19954        -0.000484     -0.000148      0.004653
     -1.33208     -6.54081     -9.19954        -0.000166      0.000048      0.004406
     -1.33208    -11.74953     -9.19954        -0.000289      0.000200      0.004679
     -1.27228     -6.48100     -3.96022         0.002608      0.003451      0.005054
     -1.27228    -11.68973     -3.96022        -0.009276      0.007874      0.003943
     -6.48100     -6.48100     -3.96022        -0.009138      0.008425      0.004323
     -6.48100    -11.68973     -3.96022         0.007696      0.008607      0.006978
      1.33208     -9.08536     -9.19954        -0.000676     -0.000182      0.004720
      1.33208    -14.29409     -9.19954        -0.000121      0.000047      0.004359
     -3.87664     -9.08536     -9.19954        -0.000096      0.000156      0.004425
     -3.87664    -14.29409     -9.19954         0.000056     -0.000102      0.004108
     -3.87664     -1.33208     -1.27910        -0.000068     -0.000506     -0.004306
     -3.87664     -6.54081     -1.27910        -0.000056     -0.000526     -0.004240
     -9.08536     -1.33208     -1.27910         0.000706      0.007758      0.003600
     -9.08536     -6.54081     -1.27910         0.002060      0.007668     -0.013074
     -1.27228     -3.93645     -6.51841        -0.000657     -0.000269     -0.004948
     -1.27228     -9.14517     -6.51841         0.000166     -0.000046     -0.004416
     -6.48100     -3.93645     -6.51841         0.000396      0.001726     -0.004461
     -6.48100     -9.14517     -6.51841         0.000517     -0.000055     -0.004188
     -1.33208     -3.87664     -1.27910        -0.000740      0.001879     -0.003920
     -1.33208     -9.08536     -1.27910        -0.000081      0.000389     -0.004584
     -6.54081     -3.87664     -1.27910        -0.002196      0.001695     -0.006852
     -6.54081     -9.08536     -1.27910        -0.000125      0.000307     -0.004839
      1.27228     -6.48100     -6.51841         0.000602      0.003586     -0.001682
      1.27228    -11.68973     -6.51841        -0.000552      0.007606     -0.013521
     -3.93645     -6.48100     -6.51841        -0.000259     -0.000076     -0.004535
     -3.93645    -11.68973     -6.51841        -0.000769     -0.000040     -0.004811
      0.00000      0.00000      0.00000         0.001074     -0.000365     -0.000398
      0.00000     -5.20872      0.00000         0.000187      0.000482      0.000953
     -5.20872      0.00000      0.00000        -0.000171      0.000210      0.000109
     -5.20872     -5.20872      0.00000         0.000392     -0.000051     -0.000077
      2.60436     -2.60436     -5.23932         0.025713      0.021646     -0.024699
      2.60436     -7.81309     -5.23932        -0.000529     -0.001059      0.000109
     -2.60436     -2.60436     -5.23932         0.000754      0.000196     -0.000051
     -2.60436     -7.81309     -5.23932        -0.000203     -0.000303     -0.000423
      0.00000     -2.60436     -2.61966        -0.029955      0.015213      0.025092
      0.00000     -7.81309     -2.61966        -0.006806     -0.008640     -0.000770
     -5.20872     -2.60436     -2.61966        -0.007417     -0.006883     -0.000226
     -5.20872     -7.81309     -2.61966        -0.006229     -0.007989      0.001591
      2.60436     -5.20872     -7.85898        -0.007612     -0.007527     -0.000424
      2.60436    -10.41745     -7.85898        -0.008032     -0.007860      0.000603
     -2.60436     -5.20872     -7.85898        -0.006614     -0.007380      0.000306
     -2.60436    -10.41745     -7.85898        -0.006723     -0.007490     -0.000159
     -2.60436     -5.20872     -2.61966         0.006853      0.006945     -0.000515
     -2.60436    -10.41745     -2.61966         0.007770      0.006466     -0.001307
     -7.81309     -5.20872     -2.61966        -0.011654      0.021679     -0.018861
     -7.81309    -10.41745     -2.61966         0.008420      0.005257      0.000645
      0.00000     -7.81309     -7.85898         0.006830      0.006711     -0.000279
      0.00000    -13.02181     -7.85898         0.007372      0.007383      0.000597
     -5.20872     -7.81309     -7.85898         0.007526      0.007126      0.000128
     -5.20872    -13.02181     -7.85898         0.008023      0.007552      0.000131
 -----------------------------------------------------------------------------------
    total drift:                                0.011490     -0.012169     -0.002537
```

## Frequencies at the wave vectors that the supercell holds, in THz

(0.500, 0.500, 0.000): 1.15 1.19 1.26 1.32 1.36 1.61 1.97 2.44 2.99 5.31 5.35 5.45 6.16 6.86 6.90 6.92 7.15 7.54 8.05 8.09 8.39

(0.500, 0.000, 0.000): 1.22 1.40 1.59 1.74 1.80 1.84 2.27 2.34 2.56 5.08 5.48 5.52 5.92 6.85 7.03 7.32 7.36 7.48 7.63 7.98 8.11

(0.000, 0.000, 0.500): 1.40 1.40 1.54 1.54 1.70 2.03 2.09 2.09 2.24 5.20 5.64 5.64 5.74 6.75 6.75 7.53 7.56 7.56 7.58 7.87 8.19
